# Core-level photoemission: CaNi5Sn3, polymorph S1 (part 1 of 2)

CaNi5Sn3 is treated as an alloy, with no charges.

A core electron's binding energy is the cost of taking it out, and has two parts. The first is the depth of its level in the ground state, which follows the electrostatic potential at the atom. The second is the energy that the other electrons gain as they screen the hole. The second's change between crystals can outweigh the first's, so both are calculated. What the hole adds to the depth is E(hole) − E(ground) + the level in that supercell + the images' correction, or in a metal less the Fermi level in place of that correction. Softer PAW files move the zero of all levels, so a supercell's level differs from that in the crystal's own cell.

The depths come from the crystal's own cell, in r²SCAN at a cutoff of 500 eV, on the structure that r²SCAN+rVV10 relaxed. They are repeated in LAK, a meta-GGA of another design, for an error bar. A level includes exchange and correlation, and feels the potential over its own shell, so its shifts differ from shell to shell, and from those of the electrostatic potential at the core. The holes are made one at a time in supercells, in the same functional at 450 eV with the atoms held, and with softer PAW files for the atoms that only screen. They are made on sites that are picked to differ in depth and in neighbours, and each other site takes the screening of the one that is most like it in both.

Every energy with a hole holds a constant of that atom's PAW file, so the sums below aren't binding energies, and only their differences between crystals or sites have meaning. Each crystal's energies are counted from its own valence top, or from its Fermi level if it has no gap. A spectrometer counts from the Fermi level, whose place in a gap depends on the sample, so a measurement would shift all of one insulator's lines together, and their spacings are the safer test. Spin–orbit partners, multiplets and satellites aren't calculated.

Polymorph S1 has the space group P-62m and 18 atoms in its cell. Taken as metals: CaNi5Sn3, CaNi4Sn2, Ni3Sn2, Ca2NiSn2.

For reference, CaNi4Sn2, Ni3Sn2 and Ca2NiSn2 are relaxed in the same way and put through the same calculation. They made up the lowest mixture of competing phases at 0 K in the learned potential of the structure search. DFT may favour another mixture, so a sample that split could hold other phases, with other spectra.

## CaNi5Sn3, polymorph S1

Within 0.02 Å its space group is P-62m, and its cell of 18 atoms has these vectors in Å, which fix x, y and z: a₁ = (0.0000, 0.0000, 4.1997); a₂ = (8.9611, 0.0000, 0.0000); a₃ = (-4.4805, 7.7605, 0.0000). Each atom's number in VASP's tables for this cell (a supercell has its own), its site and its fractional coordinates are:

```
  1 Ca1   0.00000 0.66667 0.33333
  2 Ca1   0.00000 0.33333 0.66667
  3 Ni1   0.50000 0.17175 0.33656
  4 Ni1   0.50000 0.66344 0.83519
  5 Ni1   0.50000 0.16481 0.82825
  6 Ni1   0.50000 0.83519 0.66344
  7 Ni1   0.50000 0.33656 0.17175
  8 Ni1   0.50000 0.82825 0.16481
  9 Ni2   0.00000 0.67229 0.00000
 10 Ni2   0.00000 0.32771 0.32771
 11 Ni2   0.00000 0.00000 0.67229
 12 Ni3   0.50000 0.00000 0.00000
 13 Sn1   0.00000 0.79087 0.79087
 14 Sn1   0.00000 0.20913 0.00000
 15 Sn1   0.00000 0.00000 0.20913
 16 Sn2   0.50000 0.50060 0.00000
 17 Sn2   0.50000 0.00000 0.50060
 18 Sn2   0.50000 0.49940 0.49940
```

| Site | Atoms in the cell | Neighbours (within 1.2 times either atom's nearest, as they are or scaled by covalent radii, with no atom but hydrogen between; a cation among anions lists only those) |
| --- | --- | --- |
| Ca1 | 2 | 9 Ni at 3.01–3.31 Å; 9 Sn at 3.33–3.67 Å; 2 Ca at 4.20 Å |
| Ni1 | 6 | 4 Sn at 2.51–2.61 Å; 5 Ni at 2.55–2.67 Å; 2 Ca at 3.31 Å |
| Ni2 | 3 | 4 Ni at 2.55 Å; 4 Sn at 2.58–2.60 Å; 2 Ca at 3.01 Å |
| Ni3 | 1 | 6 Ni at 2.61 Å; 6 Sn at 2.81 Å |
| Sn1 | 3 | 8 Ni at 2.51–2.81 Å; 2 Ca at 3.67 Å |
| Sn2 | 3 | 6 Ni at 2.54–2.61 Å; 4 Ca at 3.33 Å |

The ground state in r²SCAN, on a 8×5×5 mesh, where the Fermi level is at 7.3252 eV. Its core levels, by atom, are:

```
       N       E                     dE             d eps       ncg     rms          rms(c)
DAV:  15    -0.306040733598E+03    0.59111E-06   -0.29528E-06  5340   0.317E-02
   1 F= -.30604073E+03 E0= -.30601903E+03  d E =-.434090E-01

the core state eigenenergies are
   1-  1s  -3976.6212  2s   -413.3016  2p   -334.0497
   2-  1s  -3976.6212  2s   -413.3016  2p   -334.0497
   3-  1s  -8255.6010  2s   -985.3517  2p   -849.3235
   4-  1s  -8255.6010  2s   -985.3517  2p   -849.3236
   5-  1s  -8255.6012  2s   -985.3519  2p   -849.3237
   6-  1s  -8255.6011  2s   -985.3518  2p   -849.3236
   7-  1s  -8255.6012  2s   -985.3519  2p   -849.3237
   8-  1s  -8255.6009  2s   -985.3516  2p   -849.3235
   9-  1s  -8255.4761  2s   -985.2214  2p   -849.1940
  10-  1s  -8255.4762  2s   -985.2215  2p   -849.1941
  11-  1s  -8255.4763  2s   -985.2216  2p   -849.1942
  12-  1s  -8255.4216  2s   -985.0719  2p   -849.0519
  13-  1s -29113.7771  2s  -4410.5032  2p  -3964.3109  3s   -852.7106  3p   -705.6865
       3d   -479.4197  4s   -129.9348  4p    -85.0136
  14-  1s -29113.7771  2s  -4410.5033  2p  -3964.3109  3s   -852.7107  3p   -705.6866
       3d   -479.4198  4s   -129.9349  4p    -85.0137
  15-  1s -29113.7770  2s  -4410.5031  2p  -3964.3108  3s   -852.7105  3p   -705.6865
       3d   -479.4196  4s   -129.9348  4p    -85.0135
  16-  1s -29113.5528  2s  -4410.2820  2p  -3964.0903  3s   -852.4738  3p   -705.4498
       3d   -479.1851  4s   -129.6635  4p    -84.7375
  17-  1s -29113.5528  2s  -4410.2821  2p  -3964.0904  3s   -852.4739  3p   -705.4499
       3d   -479.1852  4s   -129.6636  4p    -84.7376
  18-  1s -29113.5528  2s  -4410.2820  2p  -3964.0903  3s   -852.4738  3p   -705.4499
       3d   -479.1852  4s   -129.6635  4p    -84.7375
```

The ground state in LAK, on a 8×5×5 mesh, where the Fermi level is at 7.6252 eV. Its core levels, by atom, are:

```
       N       E                     dE             d eps       ncg     rms          rms(c)
DAV:  19     0.238799015086E+03    0.22898E-05   -0.15746E-06  5148   0.341E-02
   1 F= 0.23879902E+03 E0= 0.23882081E+03  d E =-.435941E-01

the core state eigenenergies are
   1-  1s  -3983.2058  2s   -416.3475  2p   -337.2437
   2-  1s  -3983.2058  2s   -416.3475  2p   -337.2437
   3-  1s  -8266.5118  2s   -990.3083  2p   -854.9938
   4-  1s  -8266.5119  2s   -990.3084  2p   -854.9939
   5-  1s  -8266.5121  2s   -990.3085  2p   -854.9940
   6-  1s  -8266.5120  2s   -990.3084  2p   -854.9939
   7-  1s  -8266.5120  2s   -990.3085  2p   -854.9940
   8-  1s  -8266.5118  2s   -990.3083  2p   -854.9938
   9-  1s  -8266.4009  2s   -990.1932  2p   -854.8794
  10-  1s  -8266.4010  2s   -990.1933  2p   -854.8795
  11-  1s  -8266.4011  2s   -990.1934  2p   -854.8796
  12-  1s  -8266.3255  2s   -990.0120  2p   -854.7054
  13-  1s -29135.3612  2s  -4422.2402  2p  -3977.0781  3s   -857.0138  3p   -710.0756
       3d   -484.2899  4s   -131.7158  4p    -86.6944
  14-  1s -29135.3613  2s  -4422.2403  2p  -3977.0782  3s   -857.0139  3p   -710.0757
       3d   -484.2900  4s   -131.7159  4p    -86.6945
  15-  1s -29135.3611  2s  -4422.2401  2p  -3977.0780  3s   -857.0138  3p   -710.0755
       3d   -484.2899  4s   -131.7157  4p    -86.6943
  16-  1s -29135.1112  2s  -4421.9934  2p  -3976.8323  3s   -856.7499  3p   -709.8117
       3d   -484.0281  4s   -131.4134  4p    -86.3869
  17-  1s -29135.1113  2s  -4421.9935  2p  -3976.8324  3s   -856.7500  3p   -709.8118
       3d   -484.0282  4s   -131.4135  4p    -86.3870
  18-  1s -29135.1112  2s  -4421.9935  2p  -3976.8323  3s   -856.7499  3p   -709.8118
       3d   -484.0282  4s   -131.4135  4p    -86.3869
```

A level's depth is the Fermi level less its own energy:

| Site | Shell | Depth in r²SCAN (eV) | Depth in LAK (eV) |
| --- | --- | --- | --- |
| Ca1 | 2p | 341.375 | 344.869 |
| Ni1 | 2p | 856.649 | 862.619 |
| Ni2 | 2p | 856.519 | 862.505 |
| Ni3 | 2p | 856.377 | 862.331 |
| Sn1 | 3d | 486.745 | 491.915 |
| Sn2 | 3d | 486.510 | 491.653 |

Its holes are made in a supercell of 36 atoms, in which a hole's images lie at least 8.4 Å away. It has no gap, so the electron stays in the cell, at the Fermi level.

A hole in Ca1's 2p shell, on a 4×4×4 mesh. The settings with the hole are below, and then the last cycles without it and with it.

```
ENCUT = 450
LREAL = Auto
NBANDS = 158
ISMEAR = 0
SIGMA = 0.1
NELECT = 283.0
METAGGA = R2SCAN
ICORELEVEL = 2
CLNT = 1
CLN = 2
CLL = 1
CLZ = 1

       N       E                     dE             d eps       ncg     rms          rms(c)
DAV:  18    -0.579680126135E+03   -0.29710E-04   -0.79992E-04 11448   0.222E-01    0.588E-02
DAV:  19    -0.579680136223E+03   -0.10088E-04   -0.24794E-04  6920   0.149E-01
   1 F= -.57968014E+03 E0= -.57963730E+03  d E =-.856763E-01
the core state eigenenergies are
   1-  1s  -3976.4352  2s   -413.1356  2p   -333.8817

       N       E                     dE             d eps       ncg     rms          rms(c)
DAV:  20    -0.746457176797E+03    0.47529E-04   -0.31163E-04  9352   0.110E-01    0.534E-02
DAV:  21    -0.746457182148E+03   -0.53510E-05   -0.86103E-05  5336   0.806E-02
   1 F= -.74645718E+03 E0= -.74640256E+03  d E =-.109245E+00
```

VASP's list of core levels for the supercell without the hole has it at -333.8817 eV, and that run has its Fermi level at 7.4642 eV. So the hole adds (-746.403) − (-579.637) + (-333.882) − (7.464) = -508.111 eV to the level's depth.

A hole in Ni2's 2p shell, on a 4×4×4 mesh. The settings with the hole are below, and then the last cycles without it and with it.

```
ENCUT = 450
LREAL = Auto
NBANDS = 161
ISMEAR = 0
SIGMA = 0.1
NELECT = 289.0
METAGGA = R2SCAN
ICORELEVEL = 2
CLNT = 2
CLN = 2
CLL = 1
CLZ = 1

       N       E                     dE             d eps       ncg     rms          rms(c)
DAV:  17    -0.575589205180E+03    0.22163E-04   -0.51688E-04  9328   0.411E-01    0.335E-02
DAV:  18    -0.575589205163E+03    0.16415E-07   -0.11401E-04  4656   0.107E-01
   1 F= -.57558921E+03 E0= -.57554641E+03  d E =-.855866E-01
the core state eigenenergies are
   5-  1s  -8255.3829  2s   -985.1520  2p   -849.1204

       N       E                     dE             d eps       ncg     rms          rms(c)
DAV:  17    -0.114261407050E+04   -0.49733E-04   -0.14832E-04  4880   0.284E-01    0.275E-02
DAV:  18    -0.114261408562E+04   -0.15121E-04   -0.29394E-05  3398   0.202E-01
   1 F= -.11426141E+04 E0= -.11425629E+04  d E =-.102273E+00
```

VASP's list of core levels for the supercell without the hole has it at -849.1204 eV, and that run has its Fermi level at 7.3435 eV. So the hole adds (-1142.563) − (-575.546) + (-849.120) − (7.343) = -1423.480 eV to the level's depth.

A hole in Ni3's 2p shell, on a 4×4×4 mesh. The settings with the hole are below, and then the last cycles without it and with it.

```
ENCUT = 450
LREAL = Auto
NBANDS = 161
ISMEAR = 0
SIGMA = 0.1
NELECT = 289.0
METAGGA = R2SCAN
ICORELEVEL = 2
CLNT = 2
CLN = 2
CLL = 1
CLZ = 1

       N       E                     dE             d eps       ncg     rms          rms(c)
DAV:  17    -0.575580336828E+03    0.36488E-03   -0.12274E-03  8904   0.684E-01    0.796E-02
DAV:  18    -0.575580348765E+03   -0.11936E-04   -0.32385E-04  7776   0.301E-01
   1 F= -.57558035E+03 E0= -.57553749E+03  d E =-.857076E-01
the core state eigenenergies are
   5-  1s  -8255.3264  2s   -985.0010  2p   -848.9769

       N       E                     dE             d eps       ncg     rms          rms(c)
DAV:  20    -0.114283358382E+04    0.50286E-04   -0.25743E-04  6312   0.685E-01    0.163E-02
DAV:  21    -0.114283358376E+04    0.54548E-07   -0.75871E-05  4334   0.384E-02
   1 F= -.11428336E+04 E0= -.11427906E+04  d E =-.860125E-01
```

VASP's list of core levels for the supercell without the hole has it at -848.9769 eV, and that run has its Fermi level at 7.3440 eV. So the hole adds (-1142.791) − (-575.537) + (-848.977) − (7.344) = -1423.574 eV to the level's depth.

A hole in Sn1's 3d shell, on a 4×4×4 mesh. The settings with the hole are below, and then the last cycles without it and with it.

```
ENCUT = 450
LREAL = Auto
NBANDS = 162
ISMEAR = 0
SIGMA = 0.1
NELECT = 291.0
METAGGA = R2SCAN
ICORELEVEL = 2
CLNT = 3
CLN = 3
CLL = 2
CLZ = 1

       N       E                     dE             d eps       ncg     rms          rms(c)
DAV:  24    -0.574694009931E+03    0.28744E-03   -0.76656E-04  8976   0.413E-01    0.425E-02
DAV:  25    -0.574694017585E+03   -0.76539E-05   -0.19564E-04  7952   0.856E-02
   1 F= -.57469402E+03 E0= -.57465117E+03  d E =-.857003E-01
the core state eigenenergies are
  25-  1s -29113.7112  2s  -4410.4378  2p  -3964.2454  3s   -852.6453  3p   -705.6212
       3d   -479.3544  4s   -129.8695  4p    -84.9483

       N       E                     dE             d eps       ncg     rms          rms(c)
DAV:  17    -0.822701017416E+03    0.63051E-04   -0.17836E-04  7384   0.142E-01    0.411E-02
DAV:  18    -0.822701003300E+03    0.14117E-04   -0.22786E-04  8064   0.108E-01
   1 F= -.82270100E+03 E0= -.82265191E+03  d E =-.981796E-01
```

VASP's list of core levels for the supercell without the hole has it at -479.3544 eV, and that run has its Fermi level at 7.3862 eV. So the hole adds (-822.652) − (-574.651) + (-479.354) − (7.386) = -734.741 eV to the level's depth.

A hole in Sn2's 3d shell, on a 4×4×4 mesh. The settings with the hole are below, and then the last cycles without it and with it.

```
ENCUT = 450
LREAL = Auto
NBANDS = 162
ISMEAR = 0
SIGMA = 0.1
NELECT = 291.0
METAGGA = R2SCAN
ICORELEVEL = 2
CLNT = 3
CLN = 3
CLL = 2
CLZ = 1

       N       E                     dE             d eps       ncg     rms          rms(c)
DAV:  33    -0.574714891918E+03    0.56103E-04   -0.77247E-05  4136   0.648E-02    0.686E-02
DAV:  34    -0.574714865934E+03    0.25985E-04   -0.14279E-04  5472   0.775E-02
   1 F= -.57471487E+03 E0= -.57467204E+03  d E =-.856600E-01
the core state eigenenergies are
  25-  1s -29113.4924  2s  -4410.2220  2p  -3964.0303  3s   -852.4138  3p   -705.3899
       3d   -479.1252  4s   -129.6035  4p    -84.6776

       N       E                     dE             d eps       ncg     rms          rms(c)
DAV:  16    -0.823049225234E+03    0.28886E-03   -0.10007E-03 10568   0.306E-01    0.531E-02
DAV:  17    -0.823049190737E+03    0.34497E-04   -0.20557E-04  5808   0.135E-01
   1 F= -.82304919E+03 E0= -.82299913E+03  d E =-.100117E+00
```

VASP's list of core levels for the supercell without the hole has it at -479.1252 eV, and that run has its Fermi level at 7.3862 eV. So the hole adds (-822.999) − (-574.672) + (-479.125) − (7.386) = -734.839 eV to the level's depth.

| Site | Depth (eV) | Hole taken from | What it adds (eV) | Sum (eV) |
| --- | --- | --- | --- | --- |
| Ca1 | 341.375 | Ca1 | -508.111 | -166.736 |
| Ni1 | 856.649 | Ni2 | -1423.480 | -566.832 |
| Ni2 | 856.519 | Ni2 | -1423.480 | -566.961 |
| Ni3 | 856.377 | Ni3 | -1423.574 | -567.197 |
| Sn1 | 486.745 | Sn1 | -734.741 | -247.996 |
| Sn2 | 486.510 | Sn2 | -734.839 | -248.328 |

## CaNi4Sn2, a competing phase

Within 0.02 Å its space group is I4/mcm, and its cell of 14 atoms has these vectors in Å, which fix x, y and z: a₁ = (-3.8090, 3.8090, 3.8787); a₂ = (3.8090, -3.8090, 3.8787); a₃ = (3.8090, 3.8090, -3.8787). Each atom's number in VASP's tables for this cell (a supercell has its own), its site and its fractional coordinates are:

```
  1 Ca1   0.25000 0.25000 0.00000
  2 Ca1   0.75000 0.75000 0.00000
  3 Ni1   0.47378 0.69610 0.50000
  4 Ni1   0.69610 0.19610 0.22232
  5 Ni1   0.97378 0.47378 0.77768
  6 Ni1   0.30389 0.80389 0.77768
  7 Ni1   0.02622 0.52622 0.22232
  8 Ni1   0.19610 0.97378 0.50000
  9 Ni1   0.80390 0.02622 0.50000
 10 Ni1   0.52622 0.30389 0.50000
 11 Sn1   0.15902 0.34098 0.50000
 12 Sn1   0.34098 0.84098 0.18196
 13 Sn1   0.65902 0.15902 0.81804
 14 Sn1   0.84098 0.65902 0.50000
```

| Site | Atoms in the cell | Neighbours (within 1.2 times either atom's nearest, as they are or scaled by covalent radii, with no atom but hydrogen between; a cation among anions lists only those) |
| --- | --- | --- |
| Ca1 | 2 | 8 Ni at 3.02 Å; 8 Sn at 3.46 Å; 2 Ca at 3.88 Å |
| Ni1 | 8 | 4 Ni at 2.49–2.73 Å; 4 Sn at 2.53–2.61 Å; 2 Ca at 3.02 Å |
| Sn1 | 4 | 8 Ni at 2.53–2.61 Å; 4 Ca at 3.46 Å |

The ground state in r²SCAN, on a 6×6×6 mesh, where the Fermi level is at 7.3289 eV. Its core levels, by atom, are:

```
       N       E                     dE             d eps       ncg     rms          rms(c)
DAV:  13    -0.230217809806E+03    0.20443E-06   -0.70254E-06  5834   0.395E-02
   1 F= -.23021781E+03 E0= -.23020095E+03  d E =-.337178E-01

the core state eigenenergies are
   1-  1s  -3976.7312  2s   -413.4055  2p   -334.1541
   2-  1s  -3976.7312  2s   -413.4055  2p   -334.1541
   3-  1s  -8255.3976  2s   -985.1236  2p   -849.0978
   4-  1s  -8255.3976  2s   -985.1236  2p   -849.0978
   5-  1s  -8255.3976  2s   -985.1236  2p   -849.0978
   6-  1s  -8255.3976  2s   -985.1236  2p   -849.0978
   7-  1s  -8255.3976  2s   -985.1236  2p   -849.0978
   8-  1s  -8255.3976  2s   -985.1236  2p   -849.0978
   9-  1s  -8255.3976  2s   -985.1236  2p   -849.0978
  10-  1s  -8255.3976  2s   -985.1236  2p   -849.0978
  11-  1s -29113.5092  2s  -4410.2357  2p  -3964.0435  3s   -852.4366  3p   -705.4126
       3d   -479.1468  4s   -129.6430  4p    -84.7184
  12-  1s -29113.5092  2s  -4410.2357  2p  -3964.0435  3s   -852.4366  3p   -705.4126
       3d   -479.1468  4s   -129.6430  4p    -84.7184
  13-  1s -29113.5092  2s  -4410.2357  2p  -3964.0435  3s   -852.4366  3p   -705.4126
       3d   -479.1468  4s   -129.6430  4p    -84.7184
  14-  1s -29113.5092  2s  -4410.2357  2p  -3964.0435  3s   -852.4366  3p   -705.4126
       3d   -479.1468  4s   -129.6430  4p    -84.7184
```

The ground state in LAK, on a 6×6×6 mesh, where the Fermi level is at 7.6134 eV. Its core levels, by atom, are:

```
       N       E                     dE             d eps       ncg     rms          rms(c)
DAV:  17     0.167056514451E+03   -0.12684E-05   -0.10850E-06  4880   0.275E-02
   1 F= 0.16705651E+03 E0= 0.16707249E+03  d E =-.319546E-01

the core state eigenenergies are
   1-  1s  -3983.3603  2s   -416.4970  2p   -337.3934
   2-  1s  -3983.3603  2s   -416.4970  2p   -337.3934
   3-  1s  -8266.3130  2s   -990.0828  2p   -854.7706
   4-  1s  -8266.3130  2s   -990.0828  2p   -854.7706
   5-  1s  -8266.3130  2s   -990.0828  2p   -854.7706
   6-  1s  -8266.3130  2s   -990.0828  2p   -854.7706
   7-  1s  -8266.3130  2s   -990.0828  2p   -854.7706
   8-  1s  -8266.3130  2s   -990.0828  2p   -854.7706
   9-  1s  -8266.3130  2s   -990.0828  2p   -854.7706
  10-  1s  -8266.3130  2s   -990.0828  2p   -854.7706
  11-  1s -29135.0629  2s  -4421.9417  2p  -3976.7798  3s   -856.7104  3p   -709.7723
       3d   -483.9874  4s   -131.4002  4p    -86.3754
  12-  1s -29135.0629  2s  -4421.9417  2p  -3976.7798  3s   -856.7104  3p   -709.7723
       3d   -483.9874  4s   -131.4002  4p    -86.3754
  13-  1s -29135.0629  2s  -4421.9417  2p  -3976.7798  3s   -856.7104  3p   -709.7723
       3d   -483.9874  4s   -131.4002  4p    -86.3754
  14-  1s -29135.0629  2s  -4421.9417  2p  -3976.7798  3s   -856.7104  3p   -709.7723
       3d   -483.9874  4s   -131.4002  4p    -86.3754
```

A level's depth is the Fermi level less its own energy:

| Site | Shell | Depth in r²SCAN (eV) | Depth in LAK (eV) |
| --- | --- | --- | --- |
| Ca1 | 2p | 341.483 | 345.007 |
| Ni1 | 2p | 856.427 | 862.384 |
| Sn1 | 3d | 486.476 | 491.601 |

Its holes are made in a supercell of 56 atoms, in which a hole's images lie at least 10.8 Å away. It has no gap, so the electron stays in the cell, at the Fermi level.

A hole in Ca1's 2p shell, on a 4×4×4 mesh. The settings with the hole are below, and then the last cycles without it and with it.

```
ENCUT = 450
LREAL = Auto
NBANDS = 251
ISMEAR = 0
SIGMA = 0.1
NELECT = 451.0
METAGGA = R2SCAN
ICORELEVEL = 2
CLNT = 1
CLN = 2
CLL = 1
CLZ = 1

       N       E                     dE             d eps       ncg     rms          rms(c)
DAV:  15    -0.857996946870E+03    0.72535E-05   -0.99008E-04  6620   0.225E-01    0.721E-02
DAV:  16    -0.857996926756E+03    0.20114E-04   -0.94469E-05  4084   0.511E-02
   1 F= -.85799693E+03 E0= -.85792136E+03  d E =-.151130E+00
the core state eigenenergies are
   1-  1s  -3976.6458  2s   -413.3396  2p   -334.0861

       N       E                     dE             d eps       ncg     rms          rms(c)
DAV:  21    -0.102475573083E+04    0.13334E-03   -0.13265E-03  8588   0.189E-01    0.130E-01
DAV:  22    -0.102475572441E+04    0.64251E-05   -0.33319E-04  6484   0.103E-01
   1 F= -.10247557E+04 E0= -.10246746E+04  d E =-.162229E+00
```

VASP's list of core levels for the supercell without the hole has it at -334.0861 eV, and that run has its Fermi level at 7.3902 eV. So the hole adds (-1024.675) − (-857.921) + (-334.086) − (7.390) = -508.230 eV to the level's depth.

A hole in Ni1's 2p shell, on a 4×4×4 mesh. The settings with the hole are below, and then the last cycles without it and with it.

```
ENCUT = 450
LREAL = Auto
NBANDS = 254
ISMEAR = 0
SIGMA = 0.1
NELECT = 457.0
METAGGA = R2SCAN
ICORELEVEL = 2
CLNT = 2
CLN = 2
CLL = 1
CLZ = 1

       N       E                     dE             d eps       ncg     rms          rms(c)
DAV:  19    -0.853900672152E+03    0.72583E-04   -0.16066E-04  7800   0.600E-01    0.545E-02
DAV:  20    -0.853900674484E+03   -0.23315E-05   -0.73696E-05  6666   0.105E-01
   1 F= -.85390067E+03 E0= -.85382509E+03  d E =-.151161E+00
the core state eigenenergies are
   9-  1s  -8255.3434  2s   -985.0920  2p   -849.0621

       N       E                     dE             d eps       ncg     rms          rms(c)
DAV:  18    -0.142100789602E+04    0.20596E-04   -0.80445E-04 13320   0.130E-01    0.624E-02
DAV:  19    -0.142100793379E+04   -0.37767E-04   -0.36374E-04 12604   0.600E-01
   1 F= -.14210079E+04 E0= -.14209293E+04  d E =-.157186E+00
```

VASP's list of core levels for the supercell without the hole has it at -849.0621 eV, and that run has its Fermi level at 7.3118 eV. So the hole adds (-1420.929) − (-853.825) + (-849.062) − (7.312) = -1423.478 eV to the level's depth.

A hole in Sn1's 3d shell, on a 4×4×4 mesh. The settings with the hole are below, and then the last cycles without it and with it.

```
ENCUT = 450
LREAL = Auto
NBANDS = 255
ISMEAR = 0
SIGMA = 0.1
NELECT = 459.0
METAGGA = R2SCAN
ICORELEVEL = 2
CLNT = 3
CLN = 3
CLL = 2
CLZ = 1

       N       E                     dE             d eps       ncg     rms          rms(c)
DAV:  16    -0.853022212823E+03   -0.68504E-05   -0.62550E-04 10832   0.217E-01    0.631E-02
DAV:  17    -0.853022243759E+03   -0.30935E-04   -0.35888E-04  8608   0.188E-01
   1 F= -.85302224E+03 E0= -.85294673E+03  d E =-.151030E+00
the core state eigenenergies are
  41-  1s -29113.5114  2s  -4410.2383  2p  -3964.0461  3s   -852.4393  3p   -705.4153
       3d   -479.1495  4s   -129.6458  4p    -84.7213

       N       E                     dE             d eps       ncg     rms          rms(c)
DAV:  16    -0.110130436479E+04    0.60993E-04   -0.31891E-04  9280   0.166E-01    0.534E-02
DAV:  17    -0.110130433561E+04    0.29187E-04   -0.10664E-04  5640   0.101E-01
   1 F= -.11013043E+04 E0= -.11012259E+04  d E =-.156845E+00
```

VASP's list of core levels for the supercell without the hole has it at -479.1495 eV, and that run has its Fermi level at 7.3390 eV. So the hole adds (-1101.226) − (-852.947) + (-479.149) − (7.339) = -734.768 eV to the level's depth.

| Site | Depth (eV) | Hole taken from | What it adds (eV) | Sum (eV) |
| --- | --- | --- | --- | --- |
| Ca1 | 341.483 | Ca1 | -508.230 | -166.747 |
| Ni1 | 856.427 | Ni1 | -1423.478 | -567.051 |
| Sn1 | 486.476 | Sn1 | -734.768 | -248.292 |

## Ni3Sn2, a competing phase

Within 0.02 Å its space group is Pnma, and its cell of 20 atoms has these vectors in Å, which fix x, y and z: a₁ = (0.0000, -5.1487, 0.0000); a₂ = (-7.0464, 0.0000, 0.0000); a₃ = (0.0000, 0.0000, -8.0989). Each atom's number in VASP's tables for this cell (a supercell has its own), its site and its fractional coordinates are:

```
  1 Ni1   0.25000 0.09149 0.62739
  2 Ni1   0.75000 0.90851 0.37261
  3 Ni2   0.00450 0.76498 0.62375
  4 Ni2   0.50450 0.23502 0.37625
  5 Ni2   0.99550 0.73502 0.12375
  6 Ni2   0.50450 0.73502 0.12375
  7 Ni2   0.99550 0.23502 0.37625
  8 Ni2   0.49550 0.76498 0.62375
  9 Ni2   0.00450 0.26498 0.87625
 10 Ni1   0.25000 0.59149 0.87261
 11 Ni2   0.49550 0.26498 0.87625
 12 Ni1   0.75000 0.40851 0.12739
 13 Sn1   0.25000 0.43957 0.59610
 14 Sn2   0.25000 0.90304 0.35834
 15 Sn2   0.75000 0.09696 0.64166
 16 Sn2   0.75000 0.59696 0.85834
 17 Sn2   0.25000 0.40304 0.14166
 18 Sn1   0.25000 0.93956 0.90390
 19 Sn1   0.75000 0.56044 0.40390
 20 Sn1   0.75000 0.06043 0.09610
```

| Site | Atoms in the cell | Neighbours (within 1.2 times either atom's nearest, as they are or scaled by covalent radii, with no atom but hydrogen between; a cation among anions lists only those) |
| --- | --- | --- |
| Ni1 | 4 | 5 Sn at 2.47–2.58 Å; 6 Ni at 2.62–2.67 Å |
| Ni2 | 8 | 5 Ni at 2.53–2.67 Å; 6 Sn at 2.59–2.87 Å |
| Sn1 | 4 | 8 Ni at 2.47–2.87 Å; 2 Sn at 3.13 Å |
| Sn2 | 4 | 9 Ni at 2.55–2.69 Å |

The ground state in r²SCAN, on a 7×5×4 mesh, where the Fermi level is at 8.0691 eV. Its core levels, by atom, are:

```
       N       E                     dE             d eps       ncg     rms          rms(c)
DAV:  10    -0.356519246650E+03    0.23890E-05   -0.22887E-05 12272   0.112E-01
   1 F= -.35651925E+03 E0= -.35649114E+03  d E =-.562112E-01

the core state eigenenergies are
   1-  1s  -8254.9005  2s   -984.6483  2p   -848.6203
   2-  1s  -8254.9005  2s   -984.6483  2p   -848.6203
   3-  1s  -8254.8542  2s   -984.5799  2p   -848.5538
   4-  1s  -8254.8542  2s   -984.5799  2p   -848.5538
   5-  1s  -8254.8542  2s   -984.5799  2p   -848.5538
   6-  1s  -8254.8542  2s   -984.5799  2p   -848.5538
   7-  1s  -8254.8542  2s   -984.5799  2p   -848.5538
   8-  1s  -8254.8542  2s   -984.5799  2p   -848.5538
   9-  1s  -8254.8542  2s   -984.5799  2p   -848.5538
  10-  1s  -8254.9005  2s   -984.6483  2p   -848.6203
  11-  1s  -8254.8542  2s   -984.5799  2p   -848.5538
  12-  1s  -8254.9005  2s   -984.6483  2p   -848.6203
  13-  1s -29113.0954  2s  -4409.8122  2p  -3963.6205  3s   -852.0155  3p   -704.9915
       3d   -478.7247  4s   -129.2331  4p    -84.3106
  14-  1s -29113.0163  2s  -4409.7318  2p  -3963.5402  3s   -851.9348  3p   -704.9107
       3d   -478.6440  4s   -129.1513  4p    -84.2284
  15-  1s -29113.0163  2s  -4409.7318  2p  -3963.5402  3s   -851.9348  3p   -704.9107
       3d   -478.6440  4s   -129.1513  4p    -84.2284
  16-  1s -29113.0163  2s  -4409.7318  2p  -3963.5402  3s   -851.9348  3p   -704.9107
       3d   -478.6440  4s   -129.1513  4p    -84.2284
  17-  1s -29113.0163  2s  -4409.7318  2p  -3963.5402  3s   -851.9348  3p   -704.9107
       3d   -478.6440  4s   -129.1513  4p    -84.2284
  18-  1s -29113.0954  2s  -4409.8122  2p  -3963.6205  3s   -852.0155  3p   -704.9915
       3d   -478.7247  4s   -129.2331  4p    -84.3106
  19-  1s -29113.0954  2s  -4409.8122  2p  -3963.6205  3s   -852.0155  3p   -704.9915
       3d   -478.7247  4s   -129.2331  4p    -84.3106
  20-  1s -29113.0954  2s  -4409.8122  2p  -3963.6205  3s   -852.0155  3p   -704.9915
       3d   -478.7247  4s   -129.2331  4p    -84.3106
```
